# A molecule's splitting by DFT for S99: Fr3Pd5

Its self-consistent runs, the preliminary ones and those for corrections included. Energies and band edges depend on the cutoff and k-points, and different programs and functionals share no zero. A gap that is reported also takes in k-points off these meshes
| Program | Functional | Cutoff (eV) | Cell | Å³/atom | k-points | Energy (eV) | Band edges on its mesh (eV) | Pressure (GPa) | Largest force (eV/Å) |
| --- | --- | --- | --- | --- | --- | --- | --- | --- | --- |
| Our DFT code | r2scan | 500 | Fr6Pd10 | 34.414 | 8 | −158203.85945 |  | 0.851 | 0.0658 |
| Our DFT code | r2scan | 500 | Fr6Pd10 | 34.414 | 24 | −158203.90923 |  | 0.752 | 0.0035 |
| Our DFT code | r2scan | 500 | Fr6Pd10 | 34.414 | 50 | −158203.89340 |  | 0.772 | 0.0142 |
| Our DFT code | r2scan | 500 | Fr12Pd20 | 89.091 | 7 | −316400.02749 |  | −0.129 | 0.0044 |
| Our DFT code | r2scan | 500 | N2 | 975.000 | 1 | −769.62410 | −10.6329 −1.5162 | 0.000 | 0.0026 |
| Our DFT code | r2scan | 500 | Fr12Pd20N2 | 83.851 | 4 | −317165.28427 |  | −0.048 | 1.1133 |
| Our DFT code | r2scan | 500 | Fr12Pd20 | 89.091 | 4 | −316399.97275 |  | −0.129 | 0.0941 |
| Our DFT code | r2scan | 500 | Fr12Pd20N2 | 83.851 | 4 | −317165.06267 |  | −0.056 | 1.6861 |
| Our DFT code | r2scan | 500 | Fr12Pd20N2 | 83.851 | 4 | −317165.17317 |  | −0.051 | 1.8458 |
| Our DFT code | r2scan | 500 | Fr12Pd20N2 | 83.851 | 4 | −317164.95105 |  | 0.290 | 3.0034 |
| Our DFT code | r2scan | 500 | Fr12Pd20N2 | 83.851 | 4 | −317165.78478 |  | −0.135 | 1.2749 |
| Our DFT code | r2scan | 500 | Fr12Pd20N2 | 83.851 | 4 | −317166.00887 |  | −0.140 | 1.7262 |
| Our DFT code | r2scan | 500 | Fr12Pd20N2 | 83.851 | 4 | −317166.05119 |  | −0.162 | 0.5360 |
| Our DFT code | r2scan | 500 | Fr12Pd20N2 | 83.851 | 4 | −317166.08011 |  | −0.202 | 0.2994 |
| Our DFT code | r2scan | 500 | Fr12Pd20N2 | 83.851 | 4 | −317166.10889 |  | −0.178 | 0.4179 |
| Our DFT code | r2scan | 500 | Fr12Pd20N2 | 83.851 | 4 | −317166.12045 |  | −0.152 | 0.1292 |
| Our DFT code | r2scan | 500 | Fr12Pd20N2 | 83.851 | 4 | −317166.12929 |  | −0.150 | 0.1355 |
| Our DFT code | r2scan | 500 | Fr12Pd20N2 | 83.851 | 4 | −317166.13637 |  | −0.139 | 0.1519 |
| Our DFT code | r2scan | 500 | Fr12Pd20N2 | 83.851 | 4 | −317166.14084 |  | −0.143 | 0.1530 |
| Our DFT code | r2scan | 500 | Fr12Pd20N2 | 83.851 | 4 | −317166.14239 |  | −0.144 | 0.1398 |
| Our DFT code | r2scan | 500 | Fr12Pd20N2 | 83.851 | 4 | −317166.19304 |  | −0.059 | 0.7926 |
| Our DFT code | r2scan | 500 | Fr12Pd20N2 | 83.851 | 4 | −317169.59271 |  | −0.149 | 0.9460 |
| Our DFT code | r2scan | 500 | Fr12Pd20N2 | 83.851 | 4 | −317169.59538 |  | −0.125 | 0.2157 |
| Our DFT code | r2scan | 500 | Fr12Pd20N2 | 83.851 | 4 | −317169.61113 |  | −0.121 | 0.4627 |
| Our DFT code | r2scan | 500 | Fr12Pd20N2 | 83.851 | 4 | −317169.62418 |  | −0.118 | 0.5941 |
| Our DFT code | r2scan | 500 | Fr12Pd20N2 | 83.851 | 4 | −317169.66697 |  | −0.122 | 0.5459 |
| Our DFT code | r2scan | 500 | Fr12Pd20N2 | 83.851 | 4 | −317169.79671 |  | −0.121 | 1.0020 |
| Our DFT code | r2scan | 500 | Fr12Pd20N2 | 83.851 | 4 | −317170.14374 |  | −0.100 | 1.0616 |
| Our DFT code | r2scan | 500 | Fr12Pd20N2 | 83.851 | 4 | −317170.19763 |  | −0.072 | 0.9793 |
| Our DFT code | r2scan | 500 | Fr12Pd20N2 | 83.851 | 4 | −317170.20777 |  | −0.075 | 0.7319 |
| Our DFT code | r2scan | 500 | Fr12Pd20N2 | 83.851 | 4 | −317170.21432 |  | −0.072 | 0.5857 |
| Our DFT code | r2scan | 500 | Fr12Pd20N2 | 83.851 | 4 | −317170.19280 |  | −0.080 | 0.4447 |
| Our DFT code | r2scan | 500 | Fr12Pd20N2 | 83.851 | 4 | −317170.12323 |  | −0.064 | 0.5485 |
| Our DFT code | r2scan | 500 | Fr12Pd20N2 | 83.851 | 4 | −317170.00964 |  | −0.049 | 0.5509 |
| Our DFT code | r2scan | 500 | Fr12Pd20N2 | 83.851 | 4 | −317170.21427 |  | −0.031 | 0.7609 |
| Our DFT code | r2scan | 500 | Fr12Pd20N2 | 83.851 | 4 | −317170.22156 |  | −0.076 | 0.7680 |
| Our DFT code | r2scan | 500 | Fr12Pd20N2 | 83.851 | 4 | −317170.21556 |  | −0.052 | 0.7447 |
| Our DFT code | r2scan | 500 | Fr12Pd20N2 | 83.851 | 4 | −317170.19851 |  | −0.047 | 0.6702 |
| Our DFT code | r2scan | 500 | Fr12Pd20N2 | 83.851 | 4 | −317170.20053 |  | −0.065 | 0.6281 |
| Our DFT code | r2scan | 500 | Fr12Pd20N2 | 83.851 | 4 | −317170.09905 |  | −0.068 | 0.7455 |
| Our DFT code | r2scan | 500 | Fr12Pd20N2 | 83.851 | 4 | −317170.32724 |  | −0.123 | 0.1316 |
| Our DFT code | r2scan | 500 | Fr12Pd20N2 | 83.851 | 4 | −317170.30813 |  | −0.118 | 0.1967 |
| Our DFT code | r2scan | 500 | Fr12Pd20N2 | 83.851 | 4 | −317168.27643 |  | −0.083 | 0.3424 |
| Our DFT code | r2scan | 500 | Fr12Pd20N2 | 83.851 | 11 | −317166.08979 |  | −0.137 | 0.1452 |
| Our DFT code | r2scan | 500 | Fr12Pd20 | 89.091 | 11 | −316400.03905 |  | −0.132 | 0.0331 |
| Our DFT code | r2scan | 500 | Fr12Pd20 | 89.091 | 4 | −316399.97857 |  | −0.121 | 0.0944 |
| Our DFT code | r2scan | 500 | Fr12Pd20N2 | 83.851 | 11 | −317170.34040 |  | −0.122 | 0.1237 |
| Our DFT code | r2scan | 500 | Fr12Pd20N2 | 83.851 | 11 | −317168.26844 |  | −0.079 | 0.3189 |
